# Powder patterns and thermal motion: K3RbV8Ag3AuO24, polymorph S731

DFT here is VASP in r²SCAN+rVV10.

The nominal charges in K3RbV8Ag3AuO24 are K +1, Rb +1, V +5, Ag +1, Au +1 and O -2.

Conventional cell of polymorph S731 at 300 K, from DFT's static cell and the learned potential's expansion by zero-point and thermal motion together
| Space group | a (Å) | b | c | α (°) | β | γ |
| --- | --- | --- | --- | --- | --- | --- |
| P1 | 9.338 | 9.372 | 9.356 | 109.1 | 105.5 | 114.1 |

Its highest X-ray peaks from 2θ = 3.1° to 70°, simulated for a wavelength of 1.5406 Å and lines 0.12° wide, each given by the reflection that adds the most at its top, and how far the learned potential's own cell would shift that
| h k l | d (Å) | 2θ (°) | Peak's height (highest = 100) | Shift in 2θ (°) |
| --- | --- | --- | --- | --- |
| 0 1 −1 | 7.584 | 11.66 | 17 | −0.14 |
| 1 0 −1 | 7.423 | 11.91 | 59 | −0.11 |
| −2 1 2 | 3.411 | 26.11 | 45 | 0.04 |
| 1 1 −3 | 3.107 | 28.71 | 100 | 0.05 |
| 2 −2 2 | 2.830 | 31.59 | 34 | −0.16 |
| 2 1 0 | 2.808 | 31.85 | 26 | −0.52 |

Mean square displacements in S731 at 300 K, in the learned potential (Å²)
| O | K | V | Rb | Ag | Au |
| --- | --- | --- | --- | --- | --- |
| 0.0357 | 0.0279 | 0.0179 | 0.0299 | 0.0420 | 0.0193 |

Limits and warnings
Texture, absorption, anomalous scattering and diffuse scattering are left out.
With the force constants interpolated between the supercell's own wave vectors, S731 has imaginary modes down to 0.45i THz, which are left out of any sum that meets them. At q = (2/11, −1/11, −2/11) in the conventional cell's reciprocal axes, interpolation gives 0.45i THz, and a supercell that holds that wave vector gives 0.28 THz. So that mode is an artefact of the interpolation. False softness tends to overstate the atoms' thermal motion, and makes other values that hang on the lowest modes less sure.
In S731 40% of the rms force at 300 K isn't harmonic, so its values at that temperature and above are rough.
No separate long-range electric term is added to the phonons, so the splitting of longitudinal from transverse optical modes is missing at Γ and rough near it.


Relaxed in the learned potential, S731 has the same structure as S751, with no atom over 0.01 Å from its counterpart. So the
  thermal motion and expansion here are that one structure's, and can't tell those polymorphs apart.